# Inelastic neutron scattering: KY6AgAuBr21, polymorph F1

The nominal charges in KY6AgAuBr21 are K +1, Y +3, Ag +1, Au +1 and Br -1.

Inelastic neutron scattering of polymorph F1: peaks of a powder's coherent one-phonon spectrum at 20 K, from the learned potential's phonons, averaged over Q from 2 to 10 1/Å
Polymorph F1 is an ensemble of orderings, and the values are those of ordering F1-1 (P-1, 60 atoms) alone. It stands for 91% of the weight at 300 K, which is its own and that of any other orderings that weren't calculated and are assigned to it. It is periodic, so disorder among the sites isn't included.
A peak is a bin, 0.41 meV wide, that stands over three combined standard errors above the dip between it and any higher one. The search starts after the first bin that lies wholly above 0.1 THz, and at most the ten highest are listed.
| Energy (meV) | THz | S (fm² per meV and atom) | Standard error of S over ten batches of directions |
| --- | --- | --- | --- |
| 2.2 | 0.54 | 0.8197 | ±0.0128 |
| 6.3 | 1.52 | 0.5338 | ±0.0029 |
| 12.4 | 2.99 | 0.1493 | ±0.0031 |
| 14.0 | 3.38 | 0.0796 | ±0.0017 |
| 14.8 | 3.57 | 0.0539 | ±0.0007 |
| 16.0 | 3.87 | 0.2102 | ±0.0033 |
| 16.8 | 4.06 | 0.1519 | ±0.0021 |
| 20.0 | 4.85 | 0.1664 | ±0.0020 |
| 22.9 | 5.53 | 0.0615 | ±0.0011 |
| 26.5 | 6.41 | 0.0587 | ±0.0009 |

Limits and warnings
The bars cover the sampling alone. Incoherent scattering, absorption, scattering by several phonons and the modes' widths are left out, as is which Q and E an instrument can reach.
With the force constants interpolated between the supercell's own wave vectors, ordering F1-3 has imaginary modes down to 0.02i THz, which are left out of any sum that meets them. They may be artefacts of that interpolation.
In ordering F1-1 50% of the rms force at 600 K isn't harmonic, so its values at that temperature and above are rough.
For Ag in ordering F1-1 69% of the rms force isn't harmonic at 300 K, so that element's motion is rough from there.
In ordering F1-3 63% of the rms force at 600 K isn't harmonic, so its values at that temperature and above are rough.
For Ag in ordering F1-3 76% of the rms force isn't harmonic at 300 K, so that element's motion is rough from there.
No separate long-range electric term is added to the phonons, so the splitting of longitudinal from transverse optical modes is missing at Γ and rough near it.

Wall time and hardware
The phonons, the pair distributions and the neutron spectra together, in the learned potential, for ordering F1-1 (60 atoms in the cell): 59 s on one H100 and 20 CPU cores, both shared with up to five other calculations.
The phonons, the pair distributions and the neutron spectra together, in the learned potential, for ordering F1-3 (60 atoms in the cell): 57 s on one H100 and 20 CPU cores, both shared with up to five other calculations.
